# The study of self-trapping for F4-1: Rb3SrCaCdCl9

Its other runs
| Program | Run | Functional | Cutoff or basis | Atoms | k-mesh | Energy (eV) | Levels round the gap (eV) |
| --- | --- | --- | --- | --- | --- | --- | --- |
| VASP | supercell | pbesol | 300 eV | 60 | one point | −223.35004 | −1.670 −1.645 2.776 3.071 |
| VASP | supercell | r2scan+rvv10 | 330 eV | 60 | one point | −676.01481 | −2.024 −1.999 3.178 3.465 |
| VASP | supercell distorted for a carrier | pbesol | 300 eV | 60 | one point | −221.96436 | −0.687 0.542 2.743 2.921 |
| VASP | supercell distorted for a carrier | pbesol | 300 eV | 60 | one point | −221.90472 | −0.577 0.602 2.814 2.935 |
| VASP | supercell distorted for a carrier | pbesol | 300 eV | 60 | one point | −221.37909 | −0.347 1.204 2.788 2.926 |
| VASP | supercell distorted for a carrier | pbesol | 300 eV | 60 | one point | −221.86694 | −0.586 0.534 2.885 3.001 |
| VASP | supercell distorted for a carrier | pbesol | 300 eV | 60 | one point | −221.87839 | −0.504 0.647 2.841 2.977 |
| VASP | supercell distorted for a carrier | r2scan+rvv10 | 330 eV | 60 | one point | −673.85700 | −0.618 0.912 3.162 3.299 |
| VASP | supercell distorted for a carrier | r2scan+rvv10 | 330 eV | 60 | one point | −674.55678 | −0.863 0.239 3.247 3.369 |
| VASP | supercell | pbesol | 300 eV | 60 | one point | −223.34412 | −1.657 −1.645 2.780 3.055 |
| VASP | supercell | pbesol | 300 eV | 60 | one point | −223.34617 | −1.660 −1.636 2.790 3.056 |
| VASP | supercell distorted for a carrier | r2scan+rvv10 | 330 eV | 60 | one point | −674.57939 | −1.003 0.071 3.295 3.395 |
| VASP | supercell | pbesol | 300 eV | 60 | one point | −223.34992 | −1.660 −1.642 2.786 3.057 |
